# Searches of neighbouring compositions: TaTi4NbVPS16Cl4

DFT here is VASP in r²SCAN+rVV10. “The potential” is a learned interatomic potential.

The lowest states of the two searches for TaTi5NbVPS18Cl4, in the potential:
group  atoms  Å³/atom  meV/atom
P1        31    23.52       0.0
P1        62    22.22       2.3
P1        31    23.20       4.7
P1        31    22.79       4.9
P1        31    23.18       5.3
P1        31    22.75       5.8
P1        62    22.88      29.0
P1        62    22.81      29.9
P1        62    22.57      32.5
P1        62    22.84      32.7
P1        62    22.42      32.9
P1        62    22.74      33.6

The lowest of them:
P1; a 6.656, b 9.299, c 12.687, α 71.3, β 78.8, γ 88.1
Ta 0.548 0.233 0.210
Ti 0.515 0.453 0.348
Ti 0.670 0.549 0.591
Ti 0.173 0.707 0.753
Ti 0.115 0.532 0.579
Ti 0.055 0.229 0.234
Nb 0.879 0.023 0.088
V 0.087 0.875 0.917
P 0.312 0.859 0.051
S 0.877 0.295 0.077
S 0.565 0.978 0.226
S 0.057 0.988 0.270
S 0.350 0.319 0.078
S 0.278 0.240 0.365
S 0.580 0.541 0.167
S 0.453 0.508 0.783
S 0.165 0.435 0.778
S 0.860 0.689 0.896
S 0.137 0.986 0.712
S 0.752 0.252 0.362
S 0.232 0.080 0.964
S 0.878 0.344 0.624
S 0.890 0.713 0.622
S 0.768 0.026 0.931
S 0.007 0.770 0.128
S 0.392 0.896 0.774
S 0.119 0.612 0.955
Cl 0.725 0.630 0.386
Cl 0.379 0.743 0.556
Cl 0.214 0.604 0.376
Cl 0.420 0.363 0.569
Ta has 6 S at 2.26–2.74 Å; Ti has 5 to 8 S/Cl at 2.13–2.74 Å; Nb has 5 S at 2.25–2.53 Å; V has 7 S at 2.34–2.52 Å; P has 2 S at 2.10–2.14 Å; V–P contacts of 2.44 Å; S–S contacts of 2.03–2.07 Å; Ti–Ti contacts of 2.94 Å; Ti–V contacts of 2.94 Å.

The lowest states of the two searches for TaTi3NbVPS14Cl4, in the potential:
group  atoms  Å³/atom  meV/atom
P1        50    22.07       0.0
P1        50    22.06       0.2
P1        50    21.91       5.7
P1        50    22.04       6.5
P1        50    22.05       7.6
P1        25    21.57       9.0
P1        50    20.94      27.6
P1        50    20.94      27.7
P1        50    20.97      30.5
P1        50    20.67      30.8
P1        50    20.91      30.8
P1        50    21.06      31.6

The lowest of them:
P1; a 6.785, b 10.743, c 16.251, α 77.6, β 83.3, γ 72.8
Ta 0.951 0.456 0.753
Ta 0.452 0.454 0.753
Ti 0.584 0.124 0.136
Ti 0.840 0.500 0.275
Ti 0.432 0.940 0.995
Ti 0.035 0.124 0.136
Ti 0.341 0.500 0.275
Ti 0.929 0.945 0.002
Nb 0.694 0.654 0.547
Nb 0.195 0.654 0.547
V 0.104 0.352 0.471
V 0.606 0.351 0.471
P 0.280 0.801 0.884
P 0.764 0.891 0.810
S 0.797 0.292 0.755
S 0.007 0.679 0.273
S 0.077 0.593 0.169
S 0.946 0.978 0.714
S 0.818 0.176 0.023
S 0.654 0.637 0.712
S 0.914 0.780 0.447
S 0.790 0.514 0.431
S 0.857 0.832 0.562
S 0.153 0.334 0.330
S 0.017 0.474 0.593
S 0.536 0.734 0.962
S 0.673 0.035 0.891
S 0.676 0.895 0.102
S 0.296 0.291 0.758
S 0.507 0.678 0.273
S 0.576 0.593 0.169
S 0.630 0.012 0.699
S 0.812 0.056 0.239
S 0.154 0.635 0.712
S 0.410 0.788 0.449
S 0.292 0.513 0.431
S 0.357 0.829 0.567
S 0.654 0.333 0.329
S 0.517 0.474 0.594
S 0.043 0.738 0.959
S 0.186 0.011 0.886
S 0.179 0.898 0.103
Cl 0.926 0.474 0.891
Cl 0.955 0.346 0.145
Cl 0.915 0.192 0.526
Cl 0.315 0.057 0.233
Cl 0.427 0.473 0.891
Cl 0.449 0.345 0.145
Cl 0.414 0.192 0.524
Cl 0.317 0.175 0.023
Ta has 6 S/Cl at 2.27–2.65 Å; Ti has 6 or 8 S/Cl at 2.27–2.87 Å; Nb has 8 S at 2.51–2.63 Å; V has 6 S/Cl at 2.33–2.54 Å; P has 3 S at 2.09–2.16 Å; S–S contacts of 2.03–2.10 Å.

The lowest states of the two searches for TaTi4NbVP2S18Cl5, in the potential:
group  atoms  Å³/atom  meV/atom
P1        32    23.54       0.0
P1        64    23.86       0.3
P1        32    24.08       1.1
P1        32    24.16       1.1
P1        64    23.82       2.4
P1        32    25.12       2.5
P1        64    23.12      20.4
P1        64    22.85      22.0
P1        64    23.34      24.5
P1        64    22.69      25.8
P1        64    23.54      28.3
P1        64    22.99      29.2

The lowest of them:
P1; a 8.489, b 9.188, c 10.559, α 106.5, β 97.7, γ 102.7
Ta 0.791 0.931 0.492
Ti 0.830 0.254 0.701
Ti 0.887 0.319 0.047
Ti 0.505 0.112 0.830
Ti 0.196 0.249 0.749
Nb 0.132 0.962 0.880
V 0.780 0.910 0.931
P 0.542 0.155 0.440
P 0.976 0.598 0.319
S 0.230 0.988 0.679
S 0.333 0.234 0.958
S 0.333 0.162 0.352
S 0.562 0.037 0.589
S 0.055 0.401 0.881
S 0.005 0.173 0.543
S 0.696 0.359 0.882
S 0.651 0.109 0.036
S 0.869 0.013 0.747
S 0.016 0.107 0.065
S 0.505 0.829 0.777
S 0.649 0.997 0.316
S 0.116 0.549 0.183
S 0.985 0.834 0.362
S 0.766 0.424 0.237
S 0.297 0.900 0.052
S 0.302 0.761 0.865
S 0.710 0.365 0.546
Cl 0.080 0.579 0.495
Cl 0.658 0.679 0.481
Cl 0.692 0.749 0.044
Cl 0.908 0.713 0.808
Cl 0.384 0.421 0.703
Ta has 6 S/Cl at 2.31–2.57 Å; Ti has 5 or 6 S/Cl at 2.19–2.58 Å; Nb has 7 S/Cl at 2.41–2.68 Å; V has 6 S/Cl at 2.22–2.52 Å; P has 4 S/Cl at 1.91–2.16 Å; S–S contacts of 2.03–2.12 Å.

The lowest states of the two searches for TaTi4NbV2PS18Cl5, in the potential:
group  atoms  Å³/atom  meV/atom
P1        64    23.53       0.0
P1        32    21.95       1.8
P1        32    22.91       4.4
P1        32    24.04       6.4
P1        32    23.22       6.5
P1        32    21.80       6.8
P1        32    21.54      10.1
P1        64    21.47      10.5
P1        64    21.47      11.4
P1        32    21.53      11.8
P1        64    21.46      12.1
P1        64    21.54      12.9

The lowest of them:
P1; a 8.966, b 11.791, c 15.179, α 88.2, β 84.6, γ 70.5
Ta 0.574 0.969 0.472
Ta 0.571 0.009 0.996
Ti 0.534 0.397 0.297
Ti 0.970 0.073 0.318
Ti 0.923 0.012 0.025
Ti 0.201 0.949 0.168
Ti 0.518 0.368 0.790
Ti 0.983 0.068 0.810
Ti 0.900 0.997 0.520
Ti 0.214 0.936 0.671
Nb 0.281 0.005 0.397
Nb 0.275 0.009 0.902
V 0.845 0.469 0.232
V 0.140 0.493 0.195
V 0.821 0.455 0.735
V 0.114 0.484 0.698
P 0.407 0.616 0.161
P 0.387 0.602 0.668
S 0.197 0.118 0.257
S 0.026 0.463 0.338
S 0.190 0.872 0.310
S 0.924 0.627 0.282
S 0.792 0.274 0.280
S 0.924 0.017 0.175
S 0.245 0.593 0.082
S 0.048 0.352 0.126
S 0.010 0.139 0.458
S 0.318 0.070 0.061
S 0.177 0.876 0.016
S 0.943 0.526 0.093
S 0.460 0.767 0.146
S 0.297 0.585 0.281
S 0.510 0.815 0.421
S 0.613 0.468 0.145
S 0.849 0.932 0.388
S 0.483 0.094 0.354
S 0.659 0.156 0.044
S 0.212 0.108 0.754
S 0.009 0.437 0.840
S 0.204 0.867 0.815
S 0.902 0.607 0.794
S 0.780 0.255 0.771
S 0.942 0.992 0.675
S 0.215 0.592 0.592
S 0.018 0.353 0.621
S 0.007 0.160 0.949
S 0.327 0.054 0.555
S 0.385 0.317 0.917
S 0.909 0.531 0.600
S 0.454 0.747 0.651
S 0.280 0.563 0.787
S 0.541 0.873 0.888
S 0.592 0.456 0.645
S 0.468 0.141 0.871
Cl 0.633 0.542 0.351
Cl 0.418 0.368 0.426
Cl 0.766 0.852 0.071
Cl 0.372 0.319 0.212
Cl 0.610 0.512 0.859
Cl 0.165 0.858 0.517
Cl 0.855 0.941 0.888
Cl 0.762 0.845 0.575
Cl 0.651 0.139 0.550
Cl 0.352 0.309 0.696
Ta has 5 or 6 S/Cl at 2.25–2.67 Å; Ti has 5 or 6 S/Cl at 2.21–2.66 Å (uncounted ones from 2.74); Nb has 7 S/Cl at 2.38–2.84 Å; V has 7 S/Cl at 2.33–2.57 Å; P has 4 S at 1.99–2.08 Å; S–S contacts of 2.03–2.09 Å; Ti–Ti contacts of 2.90–2.98 Å; Ti–Nb contacts of 2.94–2.99 Å; V–V contacts of 2.76 Å.

The lowest states of the two searches for TaTi4Nb2VPS18Cl5, in the potential:
group  atoms  Å³/atom  meV/atom
P1        32    23.22       0.0
P1        32    23.63       2.1
P1        32    23.88       5.8
P1        32    24.02      12.2
P1        64    23.92      14.0
P1        32    23.82      14.5
P1        64    23.67      15.0
P1        64    23.99      19.2
P1        64    23.81      20.2
P1        64    23.75      22.1
P1        64    23.46      22.5
P1        64    23.75      24.5

The lowest of them:
P1; a 8.504, b 8.813, c 10.407, α 105.3, β 96.7, γ 93.9
Ta 0.876 0.326 0.411
Ti 0.166 0.987 0.541
Ti 0.447 0.679 0.730
Ti 0.649 0.350 0.649
Ti 0.397 0.423 0.945
Nb 0.931 0.700 0.321
Nb 0.150 0.085 0.241
V 0.673 0.561 0.115
P 0.580 0.024 0.746
S 0.596 0.303 0.034
S 0.221 0.860 0.339
S 0.564 0.824 0.590
S 0.835 0.802 0.134
S 0.713 0.524 0.331
S 0.673 0.161 0.432
S 0.458 0.474 0.548
S 0.778 0.178 0.774
S 0.437 0.653 0.122
S 0.357 0.243 0.259
S 0.409 0.169 0.694
S 0.621 0.549 0.858
S 0.945 0.598 0.077
S 0.917 0.202 0.186
S 0.553 0.931 0.901
S 0.114 0.219 0.491
S 0.899 0.901 0.507
S 0.876 0.495 0.630
Cl 0.234 0.548 0.803
Cl 0.113 0.533 0.390
Cl 0.174 0.285 0.962
Cl 0.164 0.911 0.033
Cl 0.203 0.830 0.691
Ta has 6 S/Cl at 2.25–2.70 Å; Ti has 5 or 6 S/Cl at 2.22–2.67 Å; Nb has 5 or 6 S/Cl at 2.13–2.71 Å; V has 6 S at 2.22–2.63 Å; P has 4 S at 2.02–2.12 Å; S–S contacts of 2.07 Å; Ti–V contacts of 2.75 Å; Nb–V contacts of 2.85 Å.

The lowest states of the two searches for Ta2Ti4NbVPS18Cl5, in the potential:
group  atoms  Å³/atom  meV/atom
P1        64    22.30       0.0
P1        64    22.38       0.3
P1        64    22.34       0.3
P1        64    22.35       0.3
P1        64    22.30       3.4
P1        64    22.36       3.5
P1        32    23.02      46.3
P1        64    22.02      46.7
P1        32    22.71      48.5
P1        32    22.87      48.7
P1        64    22.68      49.7
P1        32    22.11      49.8

The lowest of them:
P1; a 11.704, b 11.823, c 11.842, α 119.4, β 90.1, γ 90.2
Ta 0.610 0.991 0.984
Ta 0.831 0.331 0.658
Ta 0.096 0.674 0.333
Ta 0.346 0.320 0.653
Ti 0.824 0.490 0.480
Ti 0.825 0.996 0.499
Ti 0.829 0.508 0.984
Ti 0.105 0.496 0.975
Ti 0.102 0.015 0.508
Ti 0.104 0.494 0.504
Ti 0.581 0.311 0.644
Ti 0.349 0.652 0.307
Nb 0.827 0.659 0.313
Nb 0.579 0.654 0.307
V 0.354 0.001 0.994
V 0.082 0.333 0.662
P 0.118 0.068 0.061
P 0.873 0.051 0.044
S 0.001 0.928 0.924
S 0.767 0.971 0.119
S 0.768 0.123 0.961
S 0.492 0.125 0.953
S 0.492 0.957 0.118
S 0.325 0.833 0.826
S 0.714 0.659 0.484
S 0.716 0.832 0.320
S 0.726 0.483 0.151
S 0.209 0.329 0.822
S 0.196 0.173 0.489
S 0.211 0.497 0.665
S 0.459 0.484 0.326
S 0.463 0.802 0.478
S 0.457 0.708 0.164
S 0.465 0.487 0.795
S 0.462 0.174 0.705
S 0.461 0.334 0.479
S 0.461 0.516 0.110
S 0.461 0.526 0.518
S 0.458 0.119 0.512
S 0.716 0.330 0.822
S 0.715 0.490 0.650
S 0.727 0.163 0.483
S 0.209 0.668 0.492
S 0.192 0.498 0.162
S 0.207 0.835 0.327
S 0.218 0.995 0.145
S 0.985 0.187 0.179
S 0.218 0.151 0.987
S 0.959 0.669 0.153
S 0.962 0.501 0.329
S 0.959 0.833 0.496
S 0.963 0.333 0.491
S 0.961 0.506 0.825
S 0.961 0.161 0.665
Cl 0.730 0.325 0.318
Cl 0.714 0.990 0.646
Cl 0.714 0.655 0.984
Cl 0.198 0.663 0.988
Cl 0.200 0.998 0.657
Cl 0.199 0.342 0.335
Cl 0.964 0.349 0.988
Cl 0.959 0.650 0.643
Cl 0.964 0.998 0.343
Cl 0.621 0.802 0.795
Ta has 5 to 7 S/Cl at 2.26–2.64 Å; Ti has 5 to 7 S/Cl at 2.20–2.69 Å (uncounted ones from 2.71); Nb has 6 or 7 S at 2.34–2.63 Å; V has 5 or 6 S at 2.03–2.50 Å; P has 4 S at 1.98–2.13 Å; S–S contacts of 2.03–2.08 Å; Ti–Nb contacts of 2.70 Å; Nb–Nb contacts of 2.90 Å.
